# Excerpts of the DFT runs: Ti2Sn3S7O28

Calculated with VASP (r²SCAN+rVV10).

The nominal charges in Ti2Sn3S7O28 are Ti +4, Sn +2, S +6 and O -2.

VASP, the last line of OSZICAR for every state that had DFT:
polymorph F1, state F1-1, 40 atoms: 1 F= -.38780252E+03 E0= -.38780252E+03  d E =-.457222E-29
    E0 / atoms = -387.80252 / 40 = -9.69506 eV
polymorph F1, state F1-2, 40 atoms: 1 F= -.38779321E+03 E0= -.38779321E+03  d E =-.276250E-29
    E0 / atoms = -387.79321 / 40 = -9.69483 eV
polymorph F2, state F2-1, 40 atoms: 1 F= -.38777468E+03 E0= -.38777468E+03  d E =-.653740E-58
    E0 / atoms = -387.77468 / 40 = -9.69437 eV
polymorph S9, state S9, 40 atoms: 1 F= -.38772644E+03 E0= -.38772644E+03  d E =-.274370E-49
    E0 / atoms = -387.72644 / 40 = -9.69316 eV
polymorph F3, state F3-1, 40 atoms: 1 F= -.38767708E+03 E0= -.38767708E+03  d E =-.701195E-11
    E0 / atoms = -387.67708 / 40 = -9.69193 eV
polymorph S15, state S15, 40 atoms: 1 F= -.38764133E+03 E0= -.38764133E+03  d E =-.231915E-32
    E0 / atoms = -387.64133 / 40 = -9.69103 eV
polymorph S17, state S17, 40 atoms: 1 F= -.38761569E+03 E0= -.38761569E+03  d E =-.573935E-33
    E0 / atoms = -387.61569 / 40 = -9.69039 eV
polymorph S21, state S21, 40 atoms: 1 F= -.38742601E+03 E0= -.38742601E+03  d E =-.934996E-30
    E0 / atoms = -387.42601 / 40 = -9.68565 eV
polymorph S22, state S22, 40 atoms: 1 F= -.38733717E+03 E0= -.38733717E+03  d E =-.167128E-32
    E0 / atoms = -387.33717 / 40 = -9.68343 eV
polymorph F1, state F1-SQS, 40 atoms: 1 F= -.38510290E+03 E0= -.38510286E+03  d E =-.666860E-04
    E0 / atoms = -385.10286 / 40 = -9.62757 eV
The same for the competing phases that are in no reaction up to 1200 K:
O20SnTi9, 30 atoms: 1 F= -.37063581E+03 E0= -.37063581E+03  d E =-.228146E-15
    E0 / atoms = -370.63581 / 30 = -12.35453 eV

VASP's OSZICAR for state F1-1:
       N       E                     dE             d eps       ncg     rms          rms(c)
DAV:   1    -0.387998039332E+03   -0.38800E+03   -0.70337E+00 11472   0.337E+01    0.408E+00
DAV:   2    -0.387825880609E+03    0.17216E+00   -0.11769E+00 11272   0.123E+01    0.275E+00
DAV:   3    -0.387794072739E+03    0.31808E-01   -0.23296E-01 11648   0.588E+00    0.199E+00
DAV:   4    -0.387800837571E+03   -0.67648E-02   -0.99799E-02 11776   0.311E+00    0.684E-01
DAV:   5    -0.387802318263E+03   -0.14807E-02   -0.24013E-02 11680   0.181E+00    0.304E-01
DAV:   6    -0.387802523424E+03   -0.20516E-03   -0.55227E-03 11776   0.815E-01    0.146E-01
DAV:   7    -0.387802529118E+03   -0.56938E-05   -0.16487E-03 11776   0.442E-01    0.886E-02
DAV:   8    -0.387802534182E+03   -0.50639E-05   -0.55142E-04 10960   0.223E-01    0.299E-02
DAV:   9    -0.387802514429E+03    0.19752E-04   -0.15508E-04  8336   0.157E-01    0.869E-03
DAV:  10    -0.387802519552E+03   -0.51226E-05   -0.46269E-05  6528   0.892E-02
   1 F= -.38780252E+03 E0= -.38780252E+03  d E =-.457222E-29

VASP's OUTCAR for state F1-1, positions and forces, with the atoms in the order O O O O O O O O O O O O O O O O O O O O O O O O O O O O S S S S S S S Ti Ti Sn Sn Sn:
 POSITION                                       TOTAL-FORCE (eV/Angst)
 -----------------------------------------------------------------------------------
      1.48810     -0.66693     11.16771        -0.022211     -0.000493     -0.000763
     -0.53109      4.62827      6.88905        -0.001329     -0.005777      0.009672
      2.32028      8.06280      4.31596        -0.006324      0.003795     -0.004496
      0.65429      6.39435      4.90009         0.003066     -0.001054     -0.008342
      3.26394      5.44895      8.86979         0.008803     -0.013011      0.000988
     -0.66478     -1.24100     10.24295         0.006341      0.013313      0.025849
      2.94021      4.93813      0.74768        -0.004369      0.009865     -0.001773
      1.81302      1.35428      4.26579         0.002409     -0.014455      0.009645
      1.73323     -0.53660      6.55267         0.001506     -0.001025      0.016619
      1.99826     -1.82464      8.54819         0.020387      0.008802     -0.006856
      3.45803      2.99346      4.83640        -0.005402      0.009936     -0.009659
      3.08605      7.37760      0.52639         0.012165     -0.017732     -0.003525
     -0.08303      3.65895      9.04417        -0.015152      0.009020     -0.003094
      2.93730      5.80613      4.94319         0.002369     -0.005156      0.003995
      0.14210      1.03215     10.06845         0.005876     -0.011792      0.008245
      2.69282      3.29003      7.90370         0.010459     -0.000015      0.002224
      0.69817      3.20856      0.39020         0.012387      0.009668     -0.002052
      1.90387      6.28449      2.81050        -0.003199     -0.011471     -0.018049
      2.15247      3.24328      2.81714        -0.012051      0.009630     -0.033295
      3.93036     -0.87822      7.44145        -0.018514      0.015829     -0.002826
      0.14816      6.02370      0.50273        -0.006453     -0.011094      0.011929
      1.16918      3.56250      5.03037         0.001751     -0.001359     -0.007301
      2.29779      2.83158     10.45589         0.003738      0.007023      0.025983
      2.41840      0.56294      8.61589        -0.003492      0.001195      0.009552
      0.41682      1.75645      7.29066         0.013269      0.008552      0.009505
     -0.28657      4.63365      3.08383         0.004971      0.004512     -0.000281
      4.32818      0.68582      2.03094         0.013001     -0.008286      0.002997
      1.30297     -0.11230      0.70793        -0.002653      0.004657      0.022878
      1.95950      6.69153      4.24208        -0.004515     -0.001619      0.016775
      0.13810     -0.19733     10.88851         0.005462     -0.004529     -0.010689
     -1.15052      4.27711      8.18503        -0.010118      0.006344     -0.005506
      2.51896     -0.67510      7.78604        -0.000085     -0.015151      0.001194
      3.62386      6.12139      0.09565        -0.005448      0.005353     -0.018005
      2.12892      2.75387      4.22378         0.005263      0.006719      0.024601
      0.52639     -0.20487      1.91987        -0.005020      0.005402     -0.026916
      1.22529      2.15994      8.71460        -0.005826      0.000133      0.003257
     -0.40870      4.70827      4.82914         0.001109     -0.004200     -0.001106
      1.14772      4.70797      1.70840         0.013610      0.006073     -0.017074
     -0.09380      0.37414      5.75289        -0.008136     -0.013310     -0.018721
      2.56662     -2.65648     10.48129        -0.007646     -0.004292     -0.005582
 -----------------------------------------------------------------------------------
    total drift:                                0.011809     -0.002569     -0.004259
